# A pull to the peak of the stress for F3-1: MnVFeCl8

Its self-consistent runs, the preliminary ones and those for corrections included. Energies and band edges depend on the program, functional, cutoff and k-points. A gap that is reported also takes in k-points off these meshes
| Program | Functional | Cutoff (eV) | Cell | Å³/atom | k-points | Energy (eV) | Band edges on its mesh (eV) | Pressure (GPa) | Largest force (eV/Å) |
| --- | --- | --- | --- | --- | --- | --- | --- | --- | --- |
| Our DFT code | r2scan+rvv10 (spin) | 500 | Mn2Fe2V2Cl16 | 22.826 | 13 | −39966.17815 | 4.1670 4.5912 | −0.143 | 0.2778 |
| Our DFT code | r2scan+rvv10 (spin) | 500 | Mn2Fe2V2Cl16 | 22.746 | 21 | −39966.19012 |  | 0.001 | 0.0011 |
| Our DFT code | r2scan+rvv10 (spin) | 500 | Mn2Fe2V2Cl16 | 22.746 | 52 | −39966.19016 |  | 0.001 | 0.0012 |
| Our DFT code | r2scan+rvv10 (spin) | 500 | Mn2Fe2V2Cl16 | 22.746 | 50 | −39966.19016 |  | 0.001 | 0.0012 |
| Our DFT code | r2scan+rvv10 (spin) | 500 | Mn2Fe2V2Cl16 | 22.845 | 38 | −39966.18236 |  | −0.145 | 0.0019 |
| Our DFT code | r2scan+rvv10 (spin) | 500 | Mn2Fe2V2Cl16 | 23.074 | 38 | −39966.17923 |  | −0.263 | 0.0013 |
| Our DFT code | r2scan+rvv10 (spin) | 500 | Mn2Fe2V2Cl16 | 23.074 | 38 | −39966.17376 |  | −0.414 | 0.0017 |
| Our DFT code | r2scan+rvv10 (spin) | 500 | Mn2Fe2V2Cl16 | 22.844 | 38 | −39966.18040 |  | −0.133 | 0.0012 |
| Our DFT code | r2scan+rvv10 (spin) | 500 | Mn2Fe2V2Cl16 | 22.844 | 38 | −39966.17617 |  | −0.146 | 0.0023 |
| Our DFT code | r2scan+rvv10 (spin) | 500 | Mn2Fe2V2Cl16 | 22.844 | 38 | −39966.17966 |  | −0.137 | 0.0016 |
| Our DFT code | r2scan+rvv10 (spin) | 500 | Mn2Fe2V2Cl16 | 22.873 | 38 | −39966.18249 |  | −0.164 | 0.0014 |
| Our DFT code | r2scan+rvv10 (spin) | 500 | Mn2Fe2V2Cl16 | 22.873 | 38 | −39966.18249 |  | −0.164 | 0.0010 |
| Our DFT code | r2scan+rvv10 (spin) | 500 | Mn2Fe2V2Cl16 | 23.243 | 38 | −39966.07407 |  | −0.597 | 0.0015 |
| Our DFT code | r2scan+rvv10 (spin) | 500 | Mn2Fe2V2Cl16 | 23.247 | 38 | −39966.07423 |  | −0.606 | 0.0010 |
| Our DFT code | r2scan+rvv10 (spin) | 500 | Mn2Fe2V2Cl16 | 23.720 | 38 | −39965.76286 |  | −1.084 | 0.0021 |
| Our DFT code | r2scan+rvv10 (spin) | 500 | Mn2Fe2V2Cl16 | 23.710 | 38 | −39965.76315 |  | −1.076 | 0.0015 |
| Our DFT code | r2scan+rvv10 (spin) | 500 | Mn2Fe2V2Cl16 | 24.145 | 38 | −39965.32174 |  | −1.341 | 0.0108 |
| Our DFT code | r2scan+rvv10 (spin) | 500 | Mn2Fe2V2Cl16 | 24.120 | 38 | −39965.32284 |  | −1.326 | 0.0112 |
| Our DFT code | r2scan+rvv10 (spin) | 500 | Mn2Fe2V2Cl16 | 24.500 | 38 | −39964.96377 | 3.3922 3.8965 | −0.707 | 0.0095 |
| Our DFT code | r2scan+rvv10 (spin) | 500 | Mn2Fe2V2Cl16 | 24.610 | 38 | −39964.97380 | 3.3389 3.8503 | −0.761 | 0.0108 |
| Our DFT code | r2scan+rvv10 (spin) | 500 | Mn2Fe2V2Cl16 | 24.654 | 38 | −39964.97493 | 3.3179 3.8331 | −0.774 | 0.0083 |
| Our DFT code | r2scan+rvv10 (spin) | 500 | Mn2Fe2V2Cl16 | 24.660 | 38 | −39964.97525 | 3.3147 3.8319 | −0.764 | 0.0087 |
| Our DFT code | r2scan+rvv10 (spin) | 500 | Mn2Fe2V2Cl16 | 23.919 | 38 | −39965.55323 |  | −1.238 | 0.0063 |
| Our DFT code | r2scan+rvv10 (spin) | 500 | Mn2Fe2V2Cl16 | 24.314 | 38 | −39965.11030 | 3.4943 3.9372 | −0.883 | 0.0059 |
| Our DFT code | r2scan+rvv10 (spin) | 500 | Mn2Fe2V2Cl16 | 24.347 | 38 | −39965.11507 | 3.4762 3.9243 | −0.877 | 0.0083 |
| Our DFT code | r2scan+rvv10 (spin) | 500 | Mn2Fe2V2Cl16 | 24.388 | 38 | −39965.11566 | 3.4557 3.9073 | −0.895 | 0.0095 |
| Our DFT code | r2scan+rvv10 (spin) | 500 | Mn2Fe2V2Cl16 | 24.020 | 38 | −39965.43938 |  | −1.312 | 0.0108 |
| Our DFT code | r2scan+rvv10 (spin) | 500 | Mn2Fe2V2Cl16 | 24.218 | 38 | −39965.20648 |  | −1.323 | 0.0096 |

Further known sources of error: the choice of spin order or orbital filling.
